# Local structure and the atoms' vibrations: K2Na2Ca10Ag3HgCl28, polymorph S56

The nominal charges in K2Na2Ca10Ag3HgCl28 are K +1, Na +1, Ca +2, Ag +1, Hg +1 and Cl -1.

Local structure and the atoms' vibrations of polymorph S56: near contacts, from the learned potential's harmonic phonons
| Pair | Contacts in the primitive cell | Mean length (Å) | Static variance (Å²) | Thermal σ² at 20 K (Å²) | At 300 K | Range of lengths (Å) | Range of σ² at 300 K |
| --- | --- | --- | --- | --- | --- | --- | --- |
| Na–Cl from 2.71 Å | 11 | 2.763 | 0.0026 | 0.0073 | 0.0221 | 2.706 to 2.839 | 0.0165 to 0.0327 |
| Na–Cl from 3.09 Å | 1 | 3.090 | 0.0000 | 0.0136 | 0.0762 | 3.090 to 3.090 | 0.0762 to 0.0762 |
| Na–Ag from 3.24 Å | 1 | 3.244 | 0.0000 | 0.0063 | 0.0253 | 3.244 to 3.244 | 0.0253 to 0.0253 |
| Na–Ag from 3.66 Å | 4 | 3.837 | 0.0219 | 0.0092 | 0.0536 | 3.662 to 4.029 | 0.0384 to 0.0703 |
| K–Cl | 14 | 3.137 | 0.0220 | 0.0071 | 0.0293 | 2.945 to 3.434 | 0.0127 to 0.0729 |
| Ca–Cl | 62 | 2.762 | 0.0062 | 0.0045 | 0.0119 | 2.663 to 3.152 | 0.0072 to 0.0943 |
| Ag–Cl | 16 | 2.734 | 0.0059 | 0.0056 | 0.0284 | 2.617 to 2.909 | 0.0147 to 0.0624 |
| Hg–Cl from 2.72 Å | 3 | 2.820 | 0.0050 | 0.0044 | 0.0199 | 2.723 to 2.887 | 0.0158 to 0.0224 |
| Hg–Cl from 3.15 Å | 2 | 3.149 | 0.0000 | 0.0080 | 0.0617 | 3.146 to 3.152 | 0.0397 to 0.0838 |
| Hg–Cl from 3.37 Å | 1 | 3.365 | 0.0000 | 0.0075 | 0.0570 | 3.365 to 3.365 | 0.0570 to 0.0570 |
| K–Ag from 3.65 Å | 1 | 3.645 | 0.0000 | 0.0071 | 0.0437 | 3.645 to 3.645 | 0.0437 to 0.0437 |
| K–Ag from 3.95 Å | 1 | 3.954 | 0.0000 | 0.0084 | 0.0594 | 3.954 to 3.954 | 0.0594 to 0.0594 |
| K–Ag from 4.28 Å | 1 | 4.275 | 0.0000 | 0.0082 | 0.0530 | 4.275 to 4.275 | 0.0530 to 0.0530 |
| Ag–Ag | 1 | 3.100 | 0.0000 | 0.0050 | 0.0350 | 3.100 to 3.100 | 0.0350 to 0.0350 |
| Ag–Hg from 2.97 Å | 1 | 2.974 | 0.0000 | 0.0047 | 0.0382 | 2.974 to 2.974 | 0.0382 to 0.0382 |
| Ag–Hg from 3.20 Å | 1 | 3.196 | 0.0000 | 0.0111 | 0.1297 | 3.196 to 3.196 | 0.1297 to 0.1297 |

The atoms' vibrations in S56, where β is the reduced partition function ratio for a nominal isotope one unit heavier than the element's mean mass
| Element | Kinetic energy at 300 K (meV) | Mean force constant (N/m) | 1000 ln β per mass unit at 300 K | At 600 K |
| --- | --- | --- | --- | --- |
| Na | 40.80 | 37 | 3.26 | 0.82 |
| Cl | 40.69 | 55 | 2.02 | 0.51 |
| K | 40.04 | 39 | 1.22 | 0.31 |
| Ca | 41.62 | 92 | 2.68 | 0.68 |
| Ag | 39.22 | 38 | 0.16 | 0.04 |
| Hg | 39.01 | 36 | 0.04 | 0.01 |

Limits and warnings
The motion is harmonic, so the peaks are symmetric. These values have no error bar of their own.
The potential has no spins, so magnetic order, its heat capacity and its coupling to the lattice are left out.
In S56 43% of the rms force at 300 K isn't harmonic, so its values at that temperature and above are rough.
For Ag in S56 41% of the rms force isn't harmonic at 100 K, so that element's motion is rough from there.
No separate long-range electric term is added to the phonons, so the splitting of longitudinal from transverse optical modes is missing at Γ and rough near it.
Neutrons are strongly absorbed by natural Hg, and that absorption is left out.

Wall time and hardware
The phonons, the pair distributions and the neutron spectra together, in the learned potential, for S56 (46 atoms in the cell): 48 s on one H100 and 20 CPU cores, both shared with up to five other calculations.


Relaxed in the learned potential, S56 has the same structure as S68, with no atom over 0.01 Å from its counterpart. So these
  values are that one structure's, and can't tell those polymorphs apart.